# Tests for magnetic moments: Mg5V4SeS12

The nominal charges in Mg5V4SeS12 are Mg +2, V +4, Se -2 and S -2.

Our DFT code, spin-polarised r²SCAN+U with U in eV of V 4.57, polymorph F3 (state F3-11), seeded moments: free atoms (some lines and columns)
Crystal: 44 atoms, lattice volume = 836.531 Å³
Starting moments: Σ|m| = 8 μB on 8 of 44 sites
SCF iter   1: F=-74471.841188 eV  dr2=9.14e2  M=13.717 μB ∫|m|=17.280 μB
SCF iter   2: F=-75194.430213 eV  dr2=1.46e2  M=16.184 μB ∫|m|=18.843 μB
SCF iter  21: F=-75323.121313 eV  dr2=8.06e-4  M=16.000 μB ∫|m|=23.374 μB
SCF iter  41: F=-75323.130503 eV  dr2=5.85e-6  M=16.000 μB ∫|m|=23.288 μB
SCF converged after 41 iterations
Magnetization: 16.0001 μB (198.0000 up, 182.0000 down)
Absolute magnetization: 23.2861 μB (∫|ρ↑−ρ↓|, with the PAW one-centre terms)
E sigma→0 (E₀):  -75323.127004 eV

Our DFT code, spin-polarised r²SCAN+U with U in eV of V 4.57, polymorph F3 (state F3-11), seeded moments: nominal charges (some lines and columns)
Crystal: 44 atoms, lattice volume = 836.531 Å³
Starting moments: Σ|m| = 7.6 μB on 8 of 44 sites
SCF iter   1: dr2=5.24e2  M=10.575 μB ∫|m|=11.780 μB
SCF iter   2: dr2=1.40e2  M=12.557 μB ∫|m|=13.395 μB
SCF iter  10: F=-75244.345135 eV  dr2=8.63e1  M=16.897 μB ∫|m|=20.789 μB
SCF iter  18: F=-75323.239865 eV  dr2=2.10e-6  M=16.000 μB ∫|m|=21.604 μB
SCF converged after 18 iterations
Magnetization: 16.0000 μB (198.0000 up, 182.0000 down)
Absolute magnetization: 21.6025 μB (∫|ρ↑−ρ↓|, with the PAW one-centre terms)
E sigma→0 (E₀):  -75323.239864 eV

Our DFT code, spin-polarised r²SCAN+U with U in eV of V 4.57, polymorph F3 (state F3-11), seeded moments: last state (some lines and columns)
Crystal: 44 atoms, lattice volume = 836.531 Å³
Starting moments: Σ|m| = 19.78 μB on 17 of 44 sites
SCF iter   1: dr2=7.33e2  M=23.902 μB ∫|m|=27.933 μB
SCF iter   2: dr2=9.18e1  M=18.002 μB ∫|m|=21.299 μB
SCF iter  11: F=-75323.231725 eV  dr2=4.39e-3  M=16.000 μB ∫|m|=21.593 μB
SCF iter  20: F=-75323.239513 eV  dr2=5.93e-6  M=16.000 μB ∫|m|=21.607 μB
SCF converged after 20 iterations
Magnetization: 16.0000 μB (198.0000 up, 182.0000 down)
Absolute magnetization: 21.6058 μB (∫|ρ↑−ρ↓|, with the PAW one-centre terms)
E sigma→0 (E₀):  -75323.239513 eV

Our DFT code, spin-polarised r²SCAN+U with U in eV of V 4.46, polymorph F1 (state F1-1), seeded moments: free atoms (some lines and columns)
Crystal: 22 atoms, lattice volume = 433.439 Å³
Starting moments: Σ|m| = 4 μB on 4 of 22 sites
SCF iter   1: F=-37616.215590 eV  dr2=5.63e1  M=6.548 μB ∫|m|=8.730 μB
SCF iter   2: F=-37652.960305 eV  dr2=1.35e1  M=8.000 μB ∫|m|=10.330 μB
SCF iter  25: F=-37662.008511 eV  dr2=5.78e-5  M=8.010 μB ∫|m|=11.399 μB
SCF iter  49: F=-37662.021538 eV  dr2=6.00e-6  M=8.000 μB ∫|m|=11.192 μB
SCF converged after 49 iterations
Magnetization: 8.0000 μB (99.0000 up, 91.0000 down)
Absolute magnetization: 11.1917 μB (∫|ρ↑−ρ↓|, with the PAW one-centre terms)
E sigma→0 (E₀):  -37662.021538 eV

Our DFT code, spin-polarised r²SCAN+U with U in eV of V 4.46, polymorph F1 (state F1-1), seeded moments: nominal charges (some lines and columns)
Crystal: 22 atoms, lattice volume = 433.439 Å³
Starting moments: Σ|m| = 3.8 μB on 4 of 22 sites
SCF iter   1: dr2=2.31e1  M=4.652 μB ∫|m|=5.358 μB
SCF iter   2: dr2=1.61e1  M=5.909 μB ∫|m|=6.625 μB
SCF iter  30: F=-37660.427948 eV  dr2=1.38e0  M=6.000 μB ∫|m|=9.052 μB
SCF iter  58: F=-37661.594325 eV  dr2=4.04e-6  M=6.000 μB ∫|m|=8.585 μB
SCF converged after 58 iterations
Magnetization: 6.0000 μB (98.0000 up, 92.0000 down)
Absolute magnetization: 8.8382 μB (∫|ρ↑−ρ↓|, with the PAW one-centre terms)
E sigma→0 (E₀):  -37661.594325 eV

Our DFT code, spin-polarised r²SCAN+U with U in eV of V 4.46, polymorph F1 (state F1-1), seeded moments: last state (some lines and columns)
Crystal: 22 atoms, lattice volume = 433.439 Å³
Starting moments: Σ|m| = 9.41 μB on 7 of 22 sites
SCF iter   1: dr2=7.11e1  M=9.633 μB ∫|m|=12.632 μB
SCF iter   2: dr2=1.12e1  M=8.000 μB ∫|m|=10.965 μB
SCF iter  11: F=-37662.093555 eV  dr2=9.84e-4  M=8.000 μB ∫|m|=10.401 μB
SCF iter  20: F=-37662.097450 eV  dr2=4.08e-6  M=8.000 μB ∫|m|=10.236 μB
SCF converged after 20 iterations
Magnetization: 8.0000 μB (99.0000 up, 91.0000 down)
Absolute magnetization: 10.2349 μB (∫|ρ↑−ρ↓|, with the PAW one-centre terms)
E sigma→0 (E₀):  -37662.097450 eV

Our DFT code, spin-polarised r²SCAN+U with U in eV of V 4.56, polymorph S12, seeded moments: free atoms (some lines and columns)
Crystal: 44 atoms, lattice volume = 847.627 Å³
Starting moments: Σ|m| = 8 μB on 8 of 44 sites
SCF iter   1: F=-74379.726643 eV  dr2=9.94e2  M=12.340 μB ∫|m|=15.373 μB
SCF iter   2: F=-75203.687793 eV  dr2=1.42e2  M=15.608 μB ∫|m|=18.596 μB
SCF iter   9: F=-75316.685136 eV  dr2=7.70e0  M=16.604 μB ∫|m|=23.459 μB
SCF iter  16: F=-75324.157522 eV  dr2=2.88e-6  M=16.002 μB ∫|m|=21.732 μB
SCF converged after 16 iterations
Magnetization: 16.0024 μB (198.0012 up, 181.9988 down)
Absolute magnetization: 21.7297 μB (∫|ρ↑−ρ↓|, with the PAW one-centre terms)
E sigma→0 (E₀):  -75324.155648 eV

Our DFT code, spin-polarised r²SCAN+U with U in eV of V 4.56, polymorph S12, seeded moments: nominal charges (some lines and columns)
Crystal: 44 atoms, lattice volume = 847.627 Å³
Starting moments: Σ|m| = 7.6 μB on 8 of 44 sites
SCF iter   1: dr2=6.38e2  M=9.375 μB ∫|m|=10.876 μB
SCF iter   2: dr2=2.79e2  M=11.109 μB ∫|m|=11.985 μB
SCF iter   9: dr2=3.49e0  M=16.000 μB ∫|m|=17.928 μB
SCF iter  17: F=-75324.102669 eV  dr2=3.54e-6  M=16.003 μB ∫|m|=21.702 μB
SCF converged after 17 iterations
Magnetization: 16.0032 μB (198.0016 up, 181.9984 down)
Absolute magnetization: 21.7000 μB (∫|ρ↑−ρ↓|, with the PAW one-centre terms)
E sigma→0 (E₀):  -75324.101077 eV

Our DFT code, spin-polarised r²SCAN+U with U in eV of V 4.56, polymorph S12, seeded moments: last state (some lines and columns)
Crystal: 44 atoms, lattice volume = 847.627 Å³
Starting moments: Σ|m| = 20.93 μB on 21 of 44 sites
SCF iter   1: dr2=4.71e2  M=22.297 μB ∫|m|=26.925 μB
SCF iter   2: dr2=8.03e1  M=18.462 μB ∫|m|=22.247 μB
SCF iter  17: F=-75324.050536 eV  dr2=1.59e-4  M=16.000 μB ∫|m|=22.507 μB
SCF iter  33: F=-75324.056831 eV  dr2=2.78e-6  M=16.002 μB ∫|m|=22.509 μB
SCF converged after 33 iterations
Magnetization: 16.0022 μB (198.0011 up, 181.9989 down)
Absolute magnetization: 22.5075 μB (∫|ρ↑−ρ↓|, with the PAW one-centre terms)
E sigma→0 (E₀):  -75324.056095 eV

Our DFT code, spin-polarised r²SCAN+U with U in eV of V 4.71, polymorph S14, seeded moments: free atoms (some lines and columns)
Crystal: 44 atoms, lattice volume = 833.107 Å³
Starting moments: Σ|m| = 8 μB on 8 of 44 sites
SCF iter   1: F=-73349.743538 eV  dr2=2.05e3  M=10.613 μB ∫|m|=13.397 μB
SCF iter   2: F=-75149.768636 eV  dr2=2.00e2  M=11.206 μB ∫|m|=14.265 μB
SCF iter  36: F=-75313.590413 eV  dr2=9.16e0  M=16.398 μB ∫|m|=23.736 μB
SCF iter  70: F=-75321.723328 eV  dr2=2.72e-6  M=16.023 μB ∫|m|=23.148 μB
SCF converged after 70 iterations
Magnetization: 16.0232 μB (198.0116 up, 181.9884 down)
Absolute magnetization: 23.1460 μB (∫|ρ↑−ρ↓|, with the PAW one-centre terms)
E sigma→0 (E₀):  -75321.720793 eV

Our DFT code, spin-polarised r²SCAN+U with U in eV of V 4.71, polymorph S14, seeded moments: nominal charges (some lines and columns)
Crystal: 44 atoms, lattice volume = 833.107 Å³
Starting moments: Σ|m| = 7.6 μB on 8 of 44 sites
SCF iter   1: dr2=1.31e3  M=10.194 μB ∫|m|=11.348 μB
SCF iter   2: dr2=1.15e4  M=0.900 μB ∫|m|=2.271 μB
SCF iter  13: F=-75318.467999 eV  dr2=1.40e0  M=14.000 μB ∫|m|=17.586 μB
SCF iter  25: F=-75320.979989 eV  dr2=5.94e-7  M=14.000 μB ∫|m|=19.729 μB
SCF converged after 25 iterations
Magnetization: 14.0000 μB (197.0000 up, 183.0000 down)
Absolute magnetization: 19.9899 μB (∫|ρ↑−ρ↓|, with the PAW one-centre terms)
E sigma→0 (E₀):  -75320.979974 eV

Our DFT code, spin-polarised r²SCAN+U with U in eV of V 4.71, polymorph S14, seeded moments: last state (some lines and columns)
Crystal: 44 atoms, lattice volume = 833.107 Å³
Starting moments: Σ|m| = 21.11 μB on 21 of 44 sites
SCF iter   1: dr2=1.14e3  M=21.149 μB ∫|m|=25.650 μB
SCF iter   2: dr2=8.18e1  M=17.985 μB ∫|m|=22.208 μB
SCF iter  11: F=-75321.571194 eV  dr2=1.96e-1  M=16.083 μB ∫|m|=22.897 μB
SCF iter  20: F=-75321.730098 eV  dr2=8.75e-6  M=16.019 μB ∫|m|=22.963 μB
SCF converged after 20 iterations
Magnetization: 16.0187 μB (198.0094 up, 181.9906 down)
Absolute magnetization: 22.9615 μB (∫|ρ↑−ρ↓|, with the PAW one-centre terms)
E sigma→0 (E₀):  -75321.727929 eV

Our DFT code, spin-polarised r²SCAN+U with U in eV of V 4.77, polymorph S15, seeded moments: free atoms (some lines and columns)
Crystal: 44 atoms, lattice volume = 828.304 Å³
Starting moments: Σ|m| = 8 μB on 8 of 44 sites
SCF iter   1: F=-73688.276549 eV  dr2=1.72e3  M=13.028 μB ∫|m|=15.961 μB
SCF iter   2: F=-75166.417008 eV  dr2=1.78e2  M=13.439 μB ∫|m|=16.278 μB
SCF iter  23: F=-75320.930368 eV  dr2=6.09e-2  M=16.000 μB ∫|m|=23.453 μB
SCF iter  45: F=-75321.054837 eV  dr2=3.13e-6  M=16.000 μB ∫|m|=23.200 μB
SCF converged after 45 iterations
Magnetization: 16.0002 μB (198.0001 up, 181.9999 down)
Absolute magnetization: 23.1973 μB (∫|ρ↑−ρ↓|, with the PAW one-centre terms)
E sigma→0 (E₀):  -75321.051097 eV

Our DFT code, spin-polarised r²SCAN+U with U in eV of V 4.77, polymorph S15, seeded moments: nominal charges (some lines and columns)
Crystal: 44 atoms, lattice volume = 828.304 Å³
Starting moments: Σ|m| = 7.6 μB on 8 of 44 sites
SCF iter   1: dr2=1.08e3  M=10.346 μB ∫|m|=11.706 μB
SCF iter   2: dr2=2.11e2  M=10.509 μB ∫|m|=11.660 μB
SCF iter  25: F=-75320.968279 eV  dr2=7.24e-2  M=16.000 μB ∫|m|=22.989 μB
SCF iter  48: F=-75321.044040 eV  dr2=7.67e-6  M=16.000 μB ∫|m|=22.959 μB
SCF converged after 48 iterations
Magnetization: 16.0001 μB (198.0001 up, 181.9999 down)
Absolute magnetization: 22.9573 μB (∫|ρ↑−ρ↓|, with the PAW one-centre terms)
E sigma→0 (E₀):  -75321.039814 eV

Our DFT code, spin-polarised r²SCAN+U with U in eV of V 4.77, polymorph S15, seeded moments: last state (some lines and columns)
Crystal: 44 atoms, lattice volume = 828.304 Å³
Starting moments: Σ|m| = 21.03 μB on 21 of 44 sites
SCF iter   1: dr2=1.31e3  M=22.947 μB ∫|m|=26.871 μB
SCF iter   2: dr2=1.14e2  M=18.592 μB ∫|m|=21.911 μB
SCF iter  13: F=-75320.789640 eV  dr2=3.07e-1  M=16.005 μB ∫|m|=23.039 μB
SCF iter  24: F=-75321.043537 eV  dr2=3.50e-5  M=16.000 μB ∫|m|=23.012 μB
SCF converged after 24 iterations
Magnetization: 16.0003 μB (198.0001 up, 181.9999 down)
Absolute magnetization: 23.0095 μB (∫|ρ↑−ρ↓|, with the PAW one-centre terms)
E sigma→0 (E₀):  -75321.039407 eV

Our DFT code, spin-polarised r²SCAN+U with U in eV of V 4.54, polymorph S18, seeded moments: free atoms (some lines and columns)
Crystal: 44 atoms, lattice volume = 869.078 Å³
Starting moments: Σ|m| = 8 μB on 8 of 44 sites
SCF iter   1: F=-75219.924598 eV  dr2=1.25e2  M=13.174 μB ∫|m|=17.610 μB
SCF iter   2: F=-75302.832719 eV  dr2=3.01e1  M=16.000 μB ∫|m|=20.756 μB
SCF iter  44: F=-75323.695138 eV  dr2=3.01e-3  M=16.417 μB ∫|m|=22.906 μB
SCF iter  86: F=-75323.707840 eV  dr2=1.23e-5  M=16.357 μB ∫|m|=22.674 μB
SCF converged after 86 iterations
Magnetization: 16.3566 μB (198.1783 up, 181.8217 down)
Absolute magnetization: 22.6726 μB (∫|ρ↑−ρ↓|, with the PAW one-centre terms)
E sigma→0 (E₀):  -75323.704663 eV

Our DFT code, spin-polarised r²SCAN+U with U in eV of V 4.54, polymorph S18, seeded moments: nominal charges (some lines and columns)
Crystal: 44 atoms, lattice volume = 869.078 Å³
Starting moments: Σ|m| = 7.6 μB on 8 of 44 sites
SCF iter   1: dr2=4.73e1  M=10.301 μB ∫|m|=11.560 μB
SCF iter   2: dr2=2.97e1  M=13.480 μB ∫|m|=14.608 μB
SCF iter  16: F=-75320.896724 eV  dr2=2.71e0  M=16.482 μB ∫|m|=21.904 μB
SCF iter  30: F=-75323.859127 eV  dr2=4.22e-7  M=16.001 μB ∫|m|=22.334 μB
SCF converged after 30 iterations
Magnetization: 16.0006 μB (198.0003 up, 181.9997 down)
Absolute magnetization: 22.3319 μB (∫|ρ↑−ρ↓|, with the PAW one-centre terms)
E sigma→0 (E₀):  -75323.856619 eV

Our DFT code, spin-polarised r²SCAN+U with U in eV of V 4.54, polymorph S18, seeded moments: last state (some lines and columns)
Crystal: 44 atoms, lattice volume = 869.078 Å³
Starting moments: Σ|m| = 19.13 μB on 13 of 44 sites
SCF iter   1: dr2=1.72e2  M=19.357 μB ∫|m|=25.182 μB
SCF iter   2: dr2=2.14e1  M=16.000 μB ∫|m|=22.171 μB
SCF iter   9: dr2=6.87e-3  M=16.000 μB ∫|m|=21.326 μB
SCF iter  17: F=-75324.017520 eV  dr2=6.28e-6  M=16.000 μB ∫|m|=21.164 μB
SCF converged after 17 iterations
Magnetization: 16.0000 μB (198.0000 up, 182.0000 down)
Absolute magnetization: 21.1633 μB (∫|ρ↑−ρ↓|, with the PAW one-centre terms)
E sigma→0 (E₀):  -75324.017511 eV

Our DFT code, spin-polarised r²SCAN+U with U in eV of V 4.55, polymorph S19, seeded moments: free atoms (some lines and columns)
Crystal: 44 atoms, lattice volume = 845.754 Å³
Starting moments: Σ|m| = 8 μB on 8 of 44 sites
SCF iter   1: F=-73081.746565 eV  dr2=2.32e3  M=8.818 μB ∫|m|=11.791 μB
SCF iter   2: F=-75067.935423 eV  dr2=2.92e2  M=12.658 μB ∫|m|=14.892 μB
SCF iter  10: F=-75323.549324 eV  dr2=4.69e-1  M=16.001 μB ∫|m|=22.196 μB
SCF iter  18: F=-75324.230589 eV  dr2=2.16e-6  M=16.000 μB ∫|m|=21.588 μB
SCF converged after 18 iterations
Magnetization: 16.0003 μB (198.0001 up, 181.9999 down)
Absolute magnetization: 21.5858 μB (∫|ρ↑−ρ↓|, with the PAW one-centre terms)
E sigma→0 (E₀):  -75324.227087 eV

Our DFT code, spin-polarised r²SCAN+U with U in eV of V 4.55, polymorph S19, seeded moments: nominal charges (some lines and columns)
Crystal: 44 atoms, lattice volume = 845.754 Å³
Starting moments: Σ|m| = 7.6 μB on 8 of 44 sites
SCF iter   1: dr2=1.42e3  M=10.249 μB ∫|m|=11.323 μB
SCF iter   2: dr2=1.55e2  M=10.464 μB ∫|m|=11.469 μB
SCF iter   9: dr2=1.92e0  M=16.000 μB ∫|m|=18.169 μB
SCF iter  17: F=-75324.230594 eV  dr2=4.73e-7  M=16.000 μB ∫|m|=21.588 μB
SCF converged after 17 iterations
Magnetization: 16.0002 μB (198.0001 up, 181.9999 down)
Absolute magnetization: 21.5854 μB (∫|ρ↑−ρ↓|, with the PAW one-centre terms)
E sigma→0 (E₀):  -75324.227094 eV

Our DFT code, spin-polarised r²SCAN+U with U in eV of V 4.55, polymorph S19, seeded moments: last state (some lines and columns)
Crystal: 44 atoms, lattice volume = 845.754 Å³
Starting moments: Σ|m| = 20.21 μB on 20 of 44 sites
SCF iter   1: dr2=1.18e3  M=20.915 μB ∫|m|=24.860 μB
SCF iter   2: dr2=8.52e1  M=18.068 μB ∫|m|=21.479 μB
SCF iter  13: F=-75324.213572 eV  dr2=2.62e-2  M=16.000 μB ∫|m|=21.626 μB
SCF iter  25: F=-75324.230336 eV  dr2=3.13e-6  M=16.000 μB ∫|m|=21.592 μB
SCF converged after 25 iterations
Magnetization: 16.0002 μB (198.0001 up, 181.9999 down)
Absolute magnetization: 21.5897 μB (∫|ρ↑−ρ↓|, with the PAW one-centre terms)
E sigma→0 (E₀):  -75324.226904 eV

Our DFT code, spin-polarised r²SCAN+U with U in eV of V 4.68, polymorph S7, seeded moments: free atoms (some lines and columns)
Crystal: 22 atoms, lattice volume = 430.870 Å³
Starting moments: Σ|m| = 4 μB on 4 of 22 sites
SCF iter   1: F=-37598.054348 eV  dr2=7.53e1  M=5.851 μB ∫|m|=8.204 μB
SCF iter   2: F=-37648.361841 eV  dr2=1.70e1  M=7.450 μB ∫|m|=9.687 μB
SCF iter  16: F=-37660.920656 eV  dr2=8.12e-4  M=8.000 μB ∫|m|=11.633 μB
SCF iter  30: F=-37660.945852 eV  dr2=2.05e-6  M=8.000 μB ∫|m|=11.478 μB
SCF converged after 30 iterations
Magnetization: 8.0000 μB (99.0000 up, 91.0000 down)
Absolute magnetization: 11.4773 μB (∫|ρ↑−ρ↓|, with the PAW one-centre terms)
E sigma→0 (E₀):  -37660.942471 eV

Our DFT code, spin-polarised r²SCAN+U with U in eV of V 4.68, polymorph S7, seeded moments: nominal charges (some lines and columns)
Crystal: 22 atoms, lattice volume = 430.870 Å³
Starting moments: Σ|m| = 3.8 μB on 4 of 22 sites
SCF iter   1: dr2=2.92e1  M=4.000 μB ∫|m|=4.873 μB
SCF iter   2: dr2=2.26e1  M=5.930 μB ∫|m|=6.430 μB
SCF iter  10: F=-37660.052652 eV  dr2=1.12e-1  M=6.000 μB ∫|m|=8.324 μB
SCF iter  19: F=-37660.411608 eV  dr2=1.36e-6  M=6.000 μB ∫|m|=8.519 μB
SCF converged after 19 iterations
Magnetization: 6.0000 μB (98.0000 up, 92.0000 down)
Absolute magnetization: 8.7478 μB (∫|ρ↑−ρ↓|, with the PAW one-centre terms)
E sigma→0 (E₀):  -37660.411608 eV

Our DFT code, spin-polarised r²SCAN+U with U in eV of V 4.68, polymorph S7, seeded moments: last state (some lines and columns)
Crystal: 22 atoms, lattice volume = 430.870 Å³
Starting moments: Σ|m| = 10.66 μB on 11 of 22 sites
SCF iter   1: dr2=1.02e2  M=11.157 μB ∫|m|=13.891 μB
SCF iter   2: dr2=1.26e1  M=8.507 μB ∫|m|=11.829 μB
SCF iter  11: F=-37660.938113 eV  dr2=4.00e-3  M=8.000 μB ∫|m|=11.560 μB
SCF iter  20: F=-37660.945612 eV  dr2=3.80e-6  M=8.000 μB ∫|m|=11.478 μB
SCF converged after 20 iterations
Magnetization: 8.0000 μB (99.0000 up, 91.0000 down)
Absolute magnetization: 11.4766 μB (∫|ρ↑−ρ↓|, with the PAW one-centre terms)
E sigma→0 (E₀):  -37660.942345 eV

Our DFT code, spin-polarised r²SCAN+U with U in eV of V 4.82, polymorph S9, seeded moments: free atoms (some lines and columns)
Crystal: 44 atoms, lattice volume = 832.445 Å³
Starting moments: Σ|m| = 8 μB on 8 of 44 sites
SCF iter   1: F=-73883.234821 eV  dr2=1.52e3  M=12.761 μB ∫|m|=16.179 μB
SCF iter   2: F=-75186.160434 eV  dr2=1.55e2  M=13.508 μB ∫|m|=16.559 μB
SCF iter  18: F=-75321.038733 eV  dr2=2.59e-2  M=16.000 μB ∫|m|=23.200 μB
SCF iter  34: F=-75321.086091 eV  dr2=6.46e-6  M=16.000 μB ∫|m|=23.158 μB
SCF converged after 34 iterations
Magnetization: 16.0000 μB (198.0000 up, 182.0000 down)
Absolute magnetization: 23.1557 μB (∫|ρ↑−ρ↓|, with the PAW one-centre terms)
E sigma→0 (E₀):  -75321.085140 eV

Our DFT code, spin-polarised r²SCAN+U with U in eV of V 4.82, polymorph S9, seeded moments: nominal charges (some lines and columns)
Crystal: 44 atoms, lattice volume = 832.445 Å³
Starting moments: Σ|m| = 7.6 μB on 8 of 44 sites
SCF iter   1: dr2=8.46e2  M=10.213 μB ∫|m|=11.535 μB
SCF iter   2: dr2=1.79e2  M=11.179 μB ∫|m|=12.395 μB
SCF iter  23: F=-75321.013434 eV  dr2=5.96e-3  M=16.000 μB ∫|m|=22.949 μB
SCF iter  45: F=-75321.043718 eV  dr2=3.80e-6  M=16.000 μB ∫|m|=22.975 μB
SCF converged after 45 iterations
Magnetization: 16.0000 μB (198.0000 up, 182.0000 down)
Absolute magnetization: 22.9731 μB (∫|ρ↑−ρ↓|, with the PAW one-centre terms)
E sigma→0 (E₀):  -75321.043059 eV

Our DFT code, spin-polarised r²SCAN+U with U in eV of V 4.82, polymorph S9, seeded moments: last state (some lines and columns)
Crystal: 44 atoms, lattice volume = 832.445 Å³
Starting moments: Σ|m| = 18.52 μB on 13 of 44 sites
SCF iter   1: dr2=1.24e3  M=23.683 μB ∫|m|=26.710 μB
SCF iter   2: dr2=8.18e1  M=17.598 μB ∫|m|=20.833 μB
SCF iter  22: F=-75321.058051 eV  dr2=7.85e-4  M=16.000 μB ∫|m|=23.130 μB
SCF iter  42: F=-75321.086535 eV  dr2=3.14e-6  M=16.000 μB ∫|m|=23.161 μB
SCF converged after 42 iterations
Magnetization: 16.0000 μB (198.0000 up, 182.0000 down)
Absolute magnetization: 23.1590 μB (∫|ρ↑−ρ↓|, with the PAW one-centre terms)
E sigma→0 (E₀):  -75321.085635 eV
